# A swap for S1: Mn3Sn2SO9

Its self-consistent runs, the preliminary ones and those for corrections included. Energies and band edges depend on the cutoff and k-points, and different programs and functionals share no zero. A gap that is reported also takes in k-points off these meshes
| Program | Functional | Cutoff (eV) | Cell | Å³/atom | k-points | Energy (eV) | Band edges on its mesh (eV) | Pressure (GPa) | Largest force (eV/Å) |
| --- | --- | --- | --- | --- | --- | --- | --- | --- | --- |
| Our DFT code | r2scan+rvv10 (spin) | 500 | Mn6Sn4S2O18 | 12.364 | 14 | −59610.62605 | 9.1912 11.0948 | −0.427 | 0.1362 |
| Our DFT code | r2scan+rvv10 (spin) | 500 | Mn6Sn4S2O18 | 12.311 | 14 | −59610.63498 | 9.2617 11.1727 | −0.003 | 0.0052 |
| Our DFT code | r2scan+rvv10 (spin) | 500 | Mn6Sn4S2O18 | 12.311 | 61 | −59610.63492 | 9.2644 11.1727 | −0.003 | 0.0052 |
| Our DFT code | r2scan+rvv10 (spin) | 500 | Mn18Sn12S6O54 | 12.311 | 6 | −178830.83371 | 9.9337 10.8493 | 0.249 | 0.0096 |
| Our DFT code | r2scan+rvv10 (spin) | 500 | Mn18Sn12S6O54 | 12.311 | 6 | −178830.80395 | 9.9527 10.8502 | 0.267 | 0.1785 |
| Our DFT code | r2scan+rvv10 (spin) | 500 | Mn18Sn12S6O54 | 12.311 | 6 | −178831.14392 | 10.1443 11.0363 | 0.216 | 0.0134 |
| Our DFT code | r2scan+rvv10 (spin) | 500 | Mn18Sn12S6O54 | 12.311 | 6 | −178831.14780 | 10.0916 11.0338 | 0.216 | 0.2222 |
| Our DFT code | r2scan+rvv10 (spin) | 500 | Mn18Sn12S6O54 | 12.311 | 6 | −178830.78785 | 10.3199 10.9540 | 0.250 | 0.0137 |
| Our DFT code | r2scan+rvv10 (spin) | 500 | Mn18Sn12S6O54 | 12.311 | 6 | −178830.73186 | 10.3952 10.9665 | 0.286 | 0.2013 |
| Our DFT code | r2scan+rvv10 (spin) | 500 | Mn6Sn4S2O18 | 12.311 | 28 | −59610.63490 | 9.2784 11.1727 | −0.003 | 0.0052 |
| Our DFT code | r2scan+rvv10 (spin) | 500 | Mn6Sn4S2O18 | 12.311 | 61 | −59610.63492 | 9.2644 11.1727 |  |  |
| Our DFT code | r2scan+rvv10 (spin) | 500 | Mn6Sn4S2O18 | 12.311 | 14 | −59610.63516 | 9.2784 11.1727 | −0.003 | 0.0054 |
| Our DFT code | r2scan+rvv10 (spin) | 500 | Mn18Sn12S6O54 | 12.311 | 10 | −178831.14313 | 10.1433 11.0363 | 0.216 | 0.0135 |
| Our DFT code | r2scan+rvv10 (spin) | 500 | Mn18Sn12S6O54 | 12.311 | 6 | −178831.90548 | 9.2778 11.1724 | 0.002 | 0.0078 |
